# More states and competing phases in DFT: ZrTa2In3F23

DFT here is VASP in r²SCAN+rVV10.

S167, as DFT relaxed it:
P1; a 5.895, b 7.452, c 9.951, α 69.1, β 73.4, γ 67.5
Zr 0.537 0.677 0.271
Ta 0.053 0.972 0.061
Ta 0.733 0.951 0.645
In 0.221 0.237 0.365
In 0.522 0.487 0.953
In 0.178 0.478 0.660
F 0.498 0.018 0.512
F 0.872 0.464 0.825
F 0.411 0.625 0.491
F 0.366 0.423 0.826
F 0.526 0.788 0.772
F 0.980 0.135 0.184
F 0.870 0.724 0.550
F 0.868 0.476 0.327
F 0.801 0.829 0.153
F 0.950 0.078 0.479
F 0.399 0.931 0.065
F 0.738 0.994 0.818
F 0.162 0.103 0.867
F 0.533 0.237 0.626
F 0.302 0.351 0.140
F 0.397 0.959 0.309
F 0.084 0.322 0.561
F 0.189 0.732 0.987
F 0.065 0.776 0.699
F 0.656 0.569 0.087
F 0.163 0.747 0.251
F 0.461 0.401 0.340
F 0.736 0.170 0.008
Zr has 8 F at 2.04–2.34 Å; Ta has 7 F at 1.87–2.10 Å; In has 7 F at 2.03–2.33 Å.

The relaxation of S167 on the coarser k-mesh, printed by the script:
step   energy/eV  volume/Å³  force/(eV/Å)  pressure/GPa  cycles
   1  -352.75107    371.109        0.4153         2.108      10
   2  -352.72135    378.575        0.3903         0.822      17
   3  -352.79326    371.749        0.1739        -0.079      13
   4  -352.79332    373.963        0.1094        -0.548      22
   5  -352.80254    372.457        0.0359         0.084      13
   6  -352.80485    371.171          0.05         0.156      14
   7  -352.80548    371.656         0.022         0.059      17

VASP's OSZICAR for S167, on the final 5×4×3 k-mesh:
       N       E                     dE             d eps       ncg     rms          rms(c)
DAV:   1    -0.352967964959E+03   -0.35297E+03   -0.72706E+00 18756   0.184E+01    0.749E+01
DAV:   2    -0.352790724937E+03    0.17724E+00   -0.72686E-01 18940   0.902E+00    0.468E+01
DAV:   3    -0.352813295782E+03   -0.22571E-01   -0.25891E-01 18916   0.536E+00    0.118E+00
DAV:   4    -0.352805052119E+03    0.82437E-02   -0.55523E-02 18916   0.274E+00    0.560E-01
DAV:   5    -0.352805285987E+03   -0.23387E-03   -0.98658E-03 18956   0.940E-01    0.307E-01
DAV:   6    -0.352805348431E+03   -0.62444E-04   -0.18930E-03 18972   0.517E-01    0.125E-01
DAV:   7    -0.352805374157E+03   -0.25726E-04   -0.44989E-04 16980   0.241E-01    0.617E-02
DAV:   8    -0.352805371060E+03    0.30961E-05   -0.87291E-05  9508   0.107E-01    0.497E-02
DAV:   9    -0.352805369308E+03    0.17522E-05   -0.44751E-05  9012   0.805E-02
   1 F= -.35280537E+03 E0= -.35280537E+03  d E =-.523360E-27

S107, as DFT relaxed it:
P1; a 5.383, b 7.366, c 10.492, α 106.4, β 99.2, γ 103.5
Zr 0.741 0.667 0.078
Ta 0.393 0.520 0.729
Ta 0.801 0.895 0.493
In 0.399 0.118 0.100
In 0.816 0.173 0.819
In 0.097 0.455 0.339
F 0.743 0.808 0.284
F 0.582 0.949 0.637
F 0.779 0.217 0.232
F 0.705 0.718 0.871
F 0.228 0.716 0.765
F 0.688 0.100 0.460
F 0.508 0.852 0.076
F 0.082 0.149 0.970
F 0.128 0.016 0.469
F 0.020 0.970 0.678
F 0.039 0.329 0.713
F 0.059 0.897 0.106
F 0.180 0.423 0.534
F 0.047 0.601 0.200
F 0.520 0.290 0.716
F 0.542 0.094 0.923
F 0.451 0.690 0.417
F 0.639 0.592 0.631
F 0.311 0.265 0.281
F 0.874 0.464 0.949
F 0.914 0.647 0.454
F 0.384 0.493 0.915
F 0.540 0.438 0.129
Zr has 8 F at 2.02–2.29 Å; Ta has 7 F at 1.85–2.06 Å; In has 6 or 7 F at 2.04–2.38 Å.

The relaxation of S107 on the coarser k-mesh, printed by the script:
step   energy/eV  volume/Å³  force/(eV/Å)  pressure/GPa  cycles
   1  -352.67974    378.369        0.4757         2.033      10
   2  -352.66989    370.999        0.4989         2.916      13
   3  -352.73677    377.659        0.1286         0.303      16
   4  -352.74253    377.027        0.0802        -0.081      13
   5  -352.74757    376.689         0.107        -0.181      16
   6  -352.75141    375.353        0.2623         -0.48      16
   7  -352.71112    373.961        0.5038        -0.739      17
   8   -352.7518     375.25        0.2165        -0.355      16
   9  -352.75467    375.596        0.1443        -0.193      18
  10  -352.75864    376.019        0.1354        -0.173      16
  11  -352.76068    376.058        0.0874        -0.215      13
  12  -352.76236    376.209        0.0967         0.068      14
  13  -352.76127    377.624        0.0608        -0.479      18
  14  -352.76317    376.566         0.038        -0.119      13

VASP's OSZICAR for S107, on the final 5×4×3 k-mesh:
       N       E                     dE             d eps       ncg     rms          rms(c)
DAV:   1    -0.352964999293E+03   -0.35296E+03   -0.72706E+00 18764   0.206E+01    0.764E+01
DAV:   2    -0.352750878708E+03    0.21412E+00   -0.82124E-01 18580   0.989E+00    0.478E+01
DAV:   3    -0.352774900302E+03   -0.24022E-01   -0.31314E-01 18956   0.553E+00    0.117E+00
DAV:   4    -0.352763118518E+03    0.11782E-01   -0.75057E-02 18684   0.331E+00    0.718E-01
DAV:   5    -0.352763576803E+03   -0.45828E-03   -0.14582E-02 18972   0.111E+00    0.324E-01
DAV:   6    -0.352763648898E+03   -0.72095E-04   -0.28197E-03 18972   0.682E-01    0.144E-01
DAV:   7    -0.352763659150E+03   -0.10252E-04   -0.59755E-04 17100   0.321E-01    0.977E-02
DAV:   8    -0.352763650040E+03    0.91097E-05   -0.12754E-04 11556   0.135E-01    0.272E-02
DAV:   9    -0.352763646478E+03    0.35621E-05   -0.61391E-05 10988   0.931E-02
   1 F= -.35276365E+03 E0= -.35276365E+03  d E =-.465909E-21

S3, as DFT relaxed it:
P1; a 5.235, b 9.758, c 16.004, α 80.4, β 80.6, γ 87.1
Zr 0.814 0.197 0.671
Zr 0.283 0.672 0.679
Ta 0.067 0.606 0.138
Ta 0.413 0.413 0.378
Ta 0.507 0.123 0.130
Ta 0.919 0.902 0.382
In 0.623 0.441 0.989
In 0.813 0.526 0.550
In 0.210 0.327 0.831
In 0.111 0.973 0.984
In 0.342 0.062 0.541
In 0.693 0.825 0.838
F 0.995 0.789 0.070
F 0.287 0.555 0.030
F 0.495 0.424 0.874
F 0.277 0.129 0.894
F 0.979 0.366 0.944
F 0.796 0.551 0.081
F 0.158 0.427 0.186
F 0.363 0.689 0.152
F 0.166 0.860 0.293
F 0.955 0.720 0.455
F 0.700 0.020 0.765
F 0.973 0.656 0.619
F 0.552 0.519 0.687
F 0.009 0.383 0.640
F 0.139 0.318 0.358
F 0.850 0.646 0.234
F 0.181 0.466 0.480
F 0.458 0.256 0.733
F 0.096 0.522 0.772
F 0.907 0.243 0.788
F 0.305 0.581 0.320
F 0.679 0.494 0.428
F 0.479 0.654 0.554
F 0.831 0.107 0.037
F 0.399 0.984 0.057
F 0.816 0.929 0.925
F 0.736 0.635 0.916
F 0.327 0.839 0.910
F 0.145 0.119 0.157
F 0.662 0.956 0.174
F 0.477 0.156 0.243
F 0.655 0.384 0.285
F 0.506 0.232 0.446
F 0.661 0.950 0.479
F 0.626 0.336 0.579
F 0.151 0.088 0.673
F 0.268 0.865 0.607
F 0.403 0.253 0.024
F 0.679 0.305 0.114
F 0.642 0.831 0.346
F 0.042 0.782 0.764
F 0.637 0.064 0.612
F 0.537 0.755 0.741
F 0.874 0.084 0.330
F 0.171 0.969 0.446
F 0.029 0.195 0.538
Zr has 7 or 8 F at 2.00–2.25 Å; Ta has 6 or 7 F at 1.84–2.09 Å; In has 6 to 8 F at 2.03–2.39 Å.

The relaxation of S3 on the coarser k-mesh, printed by the script:
step   energy/eV  volume/Å³  force/(eV/Å)  pressure/GPa  cycles
   1  -705.17533    834.511        0.4404         1.858      11
   2  -705.21309     817.93        0.4435         2.221      14
   3  -705.32216    813.302        0.1086         0.405      15
   4  -705.33382    815.613        0.1434        -0.215      15
   5  -705.34522    812.112        0.2072        -0.174      16
   6  -705.34941    808.956        0.1768         0.178      14
   7  -705.35552    812.994        0.1027        -0.398      13
   8  -705.35954    805.882        0.1696         0.031      13
   9  -705.37009    808.466        0.1201        -0.113       5
  10  -705.37765    807.163        0.2374        -0.282      22
  11  -705.38369    802.147        0.2816        -0.201      20
  12  -705.38715    800.513        0.3448          0.25      17
  13  -705.38225    799.039        0.4055         0.193      20
  14  -705.37944    802.451        0.3822        -0.182      20
  15  -705.39856    801.506         0.227        -0.152      30
  16  -705.38454    800.367        0.4444         0.218      17
  17  -705.40059    801.049        0.1074        -0.036       5
  18  -705.40266    799.316        0.0965        -0.006       5
  19  -705.40296    797.992        0.1081        -0.054      16
  20   -705.3912     793.67        0.2656        -0.063      16
  21  -705.40363    796.133        0.0639        -0.014       5
  22  -705.40331    795.031        0.0312         0.128      16

VASP's OSZICAR for S3, on the final 5×3×2 k-mesh:
       N       E                     dE             d eps       ncg     rms          rms(c)
DAV:   1    -0.705681042212E+03   -0.70568E+03   -0.13381E+01 18220   0.236E+01    0.821E+01
DAV:   2    -0.705403912643E+03    0.27713E+00   -0.10287E+00 19370   0.828E+00    0.523E+01
DAV:   3    -0.705424516114E+03   -0.20603E-01   -0.46877E-01 19220   0.493E+00    0.165E+00
DAV:   4    -0.705404474075E+03    0.20042E-01   -0.13754E-01 17820   0.373E+00    0.895E-01
DAV:   5    -0.705405232467E+03   -0.75839E-03   -0.27599E-02 19480   0.978E-01    0.824E-01
DAV:   6    -0.705405727739E+03   -0.49527E-03   -0.80675E-03 19280   0.658E-01    0.136E+00
DAV:   7    -0.705405186066E+03    0.54167E-03   -0.16502E-03 17710   0.415E-01    0.251E-01
DAV:   8    -0.705405174994E+03    0.11071E-04   -0.68509E-04 17970   0.173E-01    0.156E-01
DAV:   9    -0.705405149896E+03    0.25098E-04   -0.59755E-05  8720   0.857E-02    0.288E-02
DAV:  10    -0.705405147794E+03    0.21016E-05   -0.24771E-05  8900   0.726E-02
   1 F= -.70540515E+03 E0= -.70540515E+03  d E =-.354542E-15

S4, as DFT relaxed it:
P1; a 5.366, b 9.784, c 16.417, α 77.8, β 81.3, γ 85.5
Zr 0.789 0.173 0.667
Zr 0.279 0.707 0.662
Ta 0.033 0.572 0.117
Ta 0.404 0.438 0.387
Ta 0.537 0.086 0.103
Ta 0.907 0.945 0.372
In 0.615 0.420 0.973
In 0.798 0.576 0.539
In 0.203 0.325 0.815
In 0.109 0.955 0.962
In 0.315 0.037 0.541
In 0.673 0.805 0.824
F 0.009 0.762 0.044
F 0.275 0.527 0.018
F 0.483 0.401 0.864
F 0.269 0.120 0.878
F 0.960 0.344 0.922
F 0.768 0.536 0.055
F 0.054 0.385 0.163
F 0.314 0.623 0.154
F 0.131 0.886 0.288
F 0.945 0.755 0.445
F 0.546 0.464 0.489
F 0.105 0.593 0.596
F 0.601 0.578 0.664
F 0.864 0.370 0.606
F 0.259 0.404 0.299
F 0.806 0.625 0.202
F 0.071 0.478 0.451
F 0.469 0.280 0.718
F 0.149 0.525 0.749
F 0.922 0.246 0.763
F 0.417 0.630 0.349
F 0.495 0.719 0.534
F 0.097 0.861 0.578
F 0.767 0.064 0.993
F 0.583 0.890 0.122
F 0.957 0.887 0.871
F 0.735 0.609 0.895
F 0.442 0.845 0.931
F 0.231 0.011 0.063
F 0.781 0.057 0.176
F 0.722 0.268 0.079
F 0.734 0.403 0.342
F 0.376 0.242 0.445
F 0.671 0.991 0.471
F 0.511 0.162 0.595
F 0.097 0.048 0.682
F 0.491 0.883 0.633
F 0.297 0.130 0.187
F 0.382 0.240 0.016
F 0.626 0.886 0.339
F 0.932 0.764 0.726
F 0.623 0.010 0.755
F 0.382 0.733 0.778
F 0.865 0.131 0.321
F 0.180 0.998 0.426
F 0.971 0.150 0.547
Zr has 7 or 8 F at 1.99–2.23 Å; Ta has 6 or 7 F at 1.83–2.10 Å; In has 6 to 8 F at 2.05–2.46 Å.

The relaxation of S4 on the coarser k-mesh, printed by the script:
step   energy/eV  volume/Å³  force/(eV/Å)  pressure/GPa  cycles
   1   -705.1061    844.434        0.4294         1.836      11
   2  -705.14097    827.654        0.4443         2.242      15
   3  -705.22758    819.606        0.2203        -0.169      14
   4  -705.25678    829.505        0.1939        -0.344      17
   5  -705.26405    829.801        0.0553         0.076       5
   6  -705.27131    825.503        0.0751         0.386      17
   7  -705.26866    832.037        0.0317        -0.089      18

VASP's OSZICAR for S4, on the final 5×3×2 k-mesh:
       N       E                     dE             d eps       ncg     rms          rms(c)
DAV:   1    -0.705669960639E+03   -0.70567E+03   -0.13462E+01 18390   0.236E+01    0.828E+01
DAV:   2    -0.705264399631E+03    0.40556E+00   -0.12219E+00 19470   0.963E+00    0.519E+01
DAV:   3    -0.705294847301E+03   -0.30448E-01   -0.56919E-01 19230   0.529E+00    0.157E+00
DAV:   4    -0.705267960636E+03    0.26887E-01   -0.16118E-01 18070   0.416E+00    0.986E-01
DAV:   5    -0.705269339944E+03   -0.13793E-02   -0.33952E-02 19460   0.111E+00    0.913E-01
DAV:   6    -0.705270026751E+03   -0.68681E-03   -0.87208E-03 18590   0.708E-01    0.123E+00
DAV:   7    -0.705269462605E+03    0.56415E-03   -0.19010E-03 19020   0.424E-01    0.248E-01
DAV:   8    -0.705269433206E+03    0.29399E-04   -0.55643E-04 17480   0.164E-01    0.182E-01
DAV:   9    -0.705269402146E+03    0.31060E-04   -0.53395E-05  8860   0.751E-02    0.555E-02
DAV:  10    -0.705269400154E+03    0.19921E-05   -0.26144E-05  8880   0.678E-02
   1 F= -.70526940E+03 E0= -.70526940E+03  d E =-.351575E-16

S7, as DFT relaxed it:
P1; a 5.345, b 9.743, c 16.401, α 101.3, β 98.0, γ 93.8
Zr 0.525 0.188 0.332
Zr 0.027 0.718 0.338
Ta 0.886 0.561 0.882
Ta 0.173 0.448 0.620
Ta 0.435 0.050 0.889
Ta 0.675 0.960 0.627
In 0.435 0.433 0.032
In 0.619 0.593 0.462
In 0.988 0.326 0.184
In 0.912 0.953 0.031
In 0.117 0.054 0.457
In 0.487 0.818 0.179
F 0.995 0.741 0.960
F 0.622 0.553 0.958
F 0.685 0.288 0.246
F 0.974 0.113 0.140
F 0.787 0.399 0.086
F 0.087 0.479 0.971
F 0.757 0.378 0.834
F 0.702 0.643 0.804
F 0.520 0.904 0.710
F 0.547 0.771 0.553
F 0.903 0.516 0.547
F 0.258 0.590 0.397
F 0.688 0.605 0.335
F 0.631 0.387 0.403
F 0.420 0.371 0.683
F 0.186 0.561 0.837
F 0.393 0.485 0.537
F 0.231 0.293 0.289
F 0.040 0.533 0.245
F 0.281 0.325 0.112
F 0.274 0.631 0.676
F 0.936 0.727 0.466
F 0.291 0.868 0.425
F 0.198 0.043 0.977
F 0.227 0.885 0.840
F 0.160 0.874 0.116
F 0.399 0.609 0.117
F 0.629 0.846 0.072
F 0.645 0.892 0.916
F 0.265 0.112 0.798
F 0.391 0.259 0.935
F 0.923 0.420 0.685
F 0.088 0.260 0.547
F 0.823 0.008 0.529
F 0.880 0.171 0.390
F 0.234 0.042 0.320
F 0.848 0.900 0.370
F 0.733 0.096 0.849
F 0.670 0.115 0.004
F 0.974 0.881 0.653
F 0.322 0.767 0.275
F 0.605 0.026 0.240
F 0.833 0.757 0.225
F 0.785 0.139 0.685
F 0.361 0.026 0.574
F 0.448 0.179 0.453
Zr has 7 or 8 F at 2.00–2.20 Å; Ta has 6 or 7 F at 1.84–2.07 Å; In has 6 to 8 F at 2.03–2.40 Å.

The relaxation of S7 on the coarser k-mesh, printed by the script:
step   energy/eV  volume/Å³  force/(eV/Å)  pressure/GPa  cycles
   1  -705.07581    844.341        0.4353          1.85      10
   2  -705.10554    827.563        0.4486         2.283      13
   3  -705.19803     829.37        0.1723        -0.398      15
   4  -705.21968    831.524        0.1258        -0.117      18
   5  -705.22467    829.233        0.0912         0.267      13
   6  -705.22825    830.446         0.044        -0.025      20
   7  -705.23053    827.513         0.056         -0.05      16
   8  -705.23151    824.031        0.1275        -0.111      21
   9  -705.23408     823.59        0.0492         0.194      17
  10  -705.23291    826.761        0.0804         0.131      24
  11  -705.23391    825.613        0.0302         0.003      16

VASP's OSZICAR for S7, on the final 5×3×2 k-mesh:
       N       E                     dE             d eps       ncg     rms          rms(c)
DAV:   1    -0.705600022602E+03   -0.70560E+03   -0.13400E+01 18420   0.233E+01    0.829E+01
DAV:   2    -0.705229612957E+03    0.37041E+00   -0.11944E+00 19400   0.949E+00    0.521E+01
DAV:   3    -0.705258438140E+03   -0.28825E-01   -0.54342E-01 19290   0.537E+00    0.154E+00
DAV:   4    -0.705233539238E+03    0.24899E-01   -0.15328E-01 18100   0.413E+00    0.975E-01
DAV:   5    -0.705234537832E+03   -0.99859E-03   -0.32713E-02 19480   0.109E+00    0.887E-01
DAV:   6    -0.705235035647E+03   -0.49781E-03   -0.80469E-03 19280   0.685E-01    0.111E+00
DAV:   7    -0.705234535977E+03    0.49967E-03   -0.17958E-03 18310   0.423E-01    0.206E-01
DAV:   8    -0.705234498879E+03    0.37097E-04   -0.53397E-04 17520   0.165E-01    0.161E-01
DAV:   9    -0.705234466293E+03    0.32586E-04   -0.48038E-05  8830   0.777E-02    0.383E-02
DAV:  10    -0.705234464387E+03    0.19052E-05   -0.23923E-05  8930   0.718E-02
   1 F= -.70523446E+03 E0= -.70523446E+03  d E =-.108052E-12

S10, as DFT relaxed it:
P1; a 5.358, b 9.535, c 16.288, α 97.1, β 98.9, γ 92.0
Zr 0.553 0.169 0.335
Zr 0.020 0.694 0.328
Ta 0.835 0.593 0.875
Ta 0.218 0.428 0.624
Ta 0.350 0.119 0.881
Ta 0.680 0.925 0.622
In 0.416 0.435 0.024
In 0.650 0.551 0.459
In 0.996 0.327 0.183
In 0.885 0.972 0.023
In 0.099 0.066 0.454
In 0.448 0.818 0.164
F 0.887 0.789 0.932
F 0.696 0.551 0.979
F 0.670 0.417 0.132
F 0.888 0.124 0.122
F 0.114 0.356 0.070
F 0.159 0.571 0.945
F 0.794 0.400 0.844
F 0.506 0.632 0.835
F 0.541 0.871 0.711
F 0.626 0.728 0.559
F 0.520 0.020 0.224
F 0.310 0.620 0.405
F 0.831 0.513 0.350
F 0.468 0.366 0.389
F 0.447 0.380 0.710
F 0.973 0.639 0.785
F 0.478 0.451 0.551
F 0.815 0.256 0.273
F 0.112 0.534 0.241
F 0.342 0.269 0.234
F 0.274 0.620 0.660
F 0.987 0.492 0.526
F 0.827 0.737 0.428
F 0.101 0.108 0.964
F 0.177 0.945 0.840
F 0.231 0.905 0.070
F 0.355 0.619 0.102
F 0.742 0.834 0.096
F 0.530 0.975 0.955
F 0.222 0.160 0.774
F 0.254 0.321 0.901
F 0.929 0.404 0.670
F 0.174 0.234 0.568
F 0.849 0.984 0.530
F 0.882 0.238 0.427
F 0.189 0.096 0.326
F 0.204 0.870 0.397
F 0.664 0.111 0.846
F 0.567 0.231 0.990
F 0.001 0.875 0.665
F 0.161 0.797 0.238
F 0.758 0.994 0.364
F 0.682 0.726 0.257
F 0.712 0.114 0.666
F 0.356 0.956 0.556
F 0.469 0.140 0.457
Zr has 7 or 8 F at 2.02–2.19 Å; Ta has 6 or 7 F at 1.83–2.11 Å; In has 6 to 8 F at 2.03–2.36 Å.

The relaxation of S10 on the coarser k-mesh, printed by the script:
step   energy/eV  volume/Å³  force/(eV/Å)  pressure/GPa  cycles
   1   -705.1135    831.238        0.4352         1.886      11
   2  -705.14699    814.722        0.4413         2.255      14
   3  -705.24936    815.567        0.2055        -0.332      16
   4  -705.25585    816.396        0.1131        -0.091      17
   5  -705.26489    813.883        0.0413         0.183      16
   6  -705.26571    813.289        0.0423         0.186      13
   7  -705.26823    817.411         0.019        -0.097       5
   8  -705.26919    814.673         0.015         0.017      16

VASP's OSZICAR for S10, on the final 5×3×2 k-mesh:
       N       E                     dE             d eps       ncg     rms          rms(c)
DAV:   1    -0.705567724064E+03   -0.70557E+03   -0.13441E+01 18240   0.239E+01    0.825E+01
DAV:   2    -0.705267435359E+03    0.30029E+00   -0.10916E+00 19470   0.881E+00    0.525E+01
DAV:   3    -0.705292951732E+03   -0.25516E-01   -0.50499E-01 19250   0.502E+00    0.169E+00
DAV:   4    -0.705269396109E+03    0.23556E-01   -0.14896E-01 17960   0.396E+00    0.917E-01
DAV:   5    -0.705270573679E+03   -0.11776E-02   -0.30428E-02 19510   0.105E+00    0.820E-01
DAV:   6    -0.705271095086E+03   -0.52141E-03   -0.81512E-03 19400   0.662E-01    0.117E+00
DAV:   7    -0.705270548048E+03    0.54704E-03   -0.20054E-03 18830   0.443E-01    0.181E-01
DAV:   8    -0.705270502082E+03    0.45966E-04   -0.60006E-04 16790   0.176E-01    0.116E-01
DAV:   9    -0.705270474365E+03    0.27717E-04   -0.60885E-05  8820   0.926E-02    0.257E-02
DAV:  10    -0.705270469850E+03    0.45149E-05   -0.24069E-05  8870   0.717E-02
   1 F= -.70527047E+03 E0= -.70527047E+03  d E =-.189484E-44

ZrInF7, as DFT relaxed it:
C2/c; a 16.531, b 5.531, c 5.410, α 90.0, β 105.0, γ 90.0
Zr 4e 0.000 0.713 0.250
In 4c 0.750 0.250 0.500
F 8f 0.563 0.927 0.474
F 8f 0.728 0.923 0.313
F 8f 0.623 0.335 0.374
F 4a 0.000 0.000 0.500
Zr has 8 F at 2.09–2.18 Å; In has 6 F at 2.05–2.08 Å.

The relaxation of ZrInF7 on the coarser k-mesh, printed by the script:
step   energy/eV  volume/Å³  force/(eV/Å)  pressure/GPa  cycles
   1  -195.84537    238.761        0.2342         2.005       8
   2  -195.82973    234.009        0.2402         3.249      10
   3  -195.88022    238.809        0.0271        -0.234      15
   4  -195.88159    238.911        0.0142         0.055      18

VASP's OSZICAR for ZrInF7, on the final 5×5×3 k-mesh:
       N       E                     dE             d eps       ncg     rms          rms(c)
DAV:   1    -0.195952999916E+03   -0.19595E+03   -0.53758E+00 13936   0.174E+01    0.259E+00
DAV:   2    -0.195900631051E+03    0.52369E-01   -0.47112E-01 14728   0.875E+00    0.182E+00
DAV:   3    -0.195880929531E+03    0.19702E-01   -0.82731E-02 14032   0.288E+00    0.126E+00
DAV:   4    -0.195882144884E+03   -0.12154E-02   -0.19746E-02 14744   0.171E+00    0.363E-01
DAV:   5    -0.195881703905E+03    0.44098E-03   -0.10466E-02 13976   0.138E+00    0.183E-01
DAV:   6    -0.195881262366E+03    0.44154E-03   -0.16301E-03 14520   0.523E-01    0.125E-01
DAV:   7    -0.195881215394E+03    0.46973E-04   -0.28971E-04 12928   0.159E-01    0.192E-02
DAV:   8    -0.195881209846E+03    0.55479E-05   -0.13374E-05  7512   0.868E-02    0.242E-02
DAV:   9    -0.195881204809E+03    0.50369E-05   -0.11794E-05  7360   0.660E-02
   1 F= -.19588120E+03 E0= -.19588120E+03  d E =-.162888E-55

Ta2InF13, as DFT relaxed it:
R-3; a 5.079, b 5.079, c 28.039, α 90.0, β 90.0, γ 120.0
Ta 6c 0.000 0.000 0.074
In 3b 0.333 0.667 0.167
F 18f 0.273 0.977 0.126
F 18f 0.359 0.349 0.057
F 3a 0.000 0.000 0.000
Ta has 7 F at 1.85–2.07 Å; In has 6 F at 2.09 Å.

The relaxation of Ta2InF13 on the coarser k-mesh, printed by the script:
step   energy/eV  volume/Å³  force/(eV/Å)  pressure/GPa  cycles
   1  -213.26169    211.804         0.447         2.051       9
   2  -213.26846     207.59        0.4623         2.691      10
   3  -213.30224     208.32        0.0251        -0.006      25
   4   -213.3041    208.816        0.0088        -0.087      15

VASP's OSZICAR for Ta2InF13, on the final 5×6×3 k-mesh:
       N       E                     dE             d eps       ncg     rms          rms(c)
DAV:   1    -0.213365283351E+03   -0.21337E+03   -0.38819E+00 14312   0.176E+01    0.647E+01
DAV:   2    -0.213305579966E+03    0.59703E-01   -0.32248E-01 15272   0.658E+00    0.396E+01
DAV:   3    -0.213308929041E+03   -0.33491E-02   -0.47200E-02 14428   0.495E+00    0.131E+00
DAV:   4    -0.213307439198E+03    0.14898E-02   -0.94825E-03 14992   0.173E+00    0.369E-01
DAV:   5    -0.213307532359E+03   -0.93161E-04   -0.30848E-03 14726   0.599E-01    0.234E-01
DAV:   6    -0.213307461572E+03    0.70787E-04   -0.32335E-04 14034   0.359E-01    0.408E-02
DAV:   7    -0.213307468784E+03   -0.72114E-05   -0.10132E-04 13652   0.879E-02    0.444E-02
DAV:   8    -0.213307460313E+03    0.84705E-05   -0.44474E-05 12610   0.121E-01    0.232E-02
DAV:   9    -0.213307457857E+03    0.24565E-05   -0.20187E-06  6364   0.344E-02
   1 F= -.21330746E+03 E0= -.21330746E+03  d E =-.367376E-23

ZrTaF9, as DFT relaxed it:
P-1; a 5.359, b 6.964, c 7.804, α 69.2, β 87.7, γ 88.6
Zr 2i 0.250 0.324 0.583
Ta 2i 0.749 0.865 0.857
F 2i 0.411 0.593 0.585
F 2i 0.763 0.831 0.603
F 2i 0.743 0.069 0.964
F 2i 0.489 0.689 0.885
F 2i 0.024 0.696 0.881
F 2i 0.503 0.080 0.694
F 2i 0.997 0.084 0.692
F 2i 0.262 0.289 0.864
F 2i 0.914 0.466 0.647
Zr has 8 F at 2.08–2.16 Å; Ta has 7 F at 1.83–2.08 Å.

The relaxation of ZrTaF9 on the coarser k-mesh, printed by the script:
step   energy/eV  volume/Å³  force/(eV/Å)  pressure/GPa  cycles
   1  -283.06519    272.016        0.4496         1.955       8
   2  -283.04801    266.598         0.474         3.118      11
   3  -283.09468    272.208        0.0527        -0.225      16
   4  -283.09603    271.973        0.0187        -0.013      13

VASP's OSZICAR for ZrTaF9, on the final 5×4×3 k-mesh:
       N       E                     dE             d eps       ncg     rms          rms(c)
DAV:   1    -0.283243490981E+03   -0.28324E+03   -0.59425E+00  9258   0.160E+01    0.556E+01
DAV:   2    -0.283102213113E+03    0.14128E+00   -0.39648E-01 10788   0.578E+00    0.326E+01
DAV:   3    -0.283102087606E+03    0.12551E-03   -0.12205E-01 10553   0.243E+00    0.344E+00
DAV:   4    -0.283097988991E+03    0.40986E-02   -0.15117E-02 10884   0.164E+00    0.387E-01
DAV:   5    -0.283097582272E+03    0.40672E-03   -0.32694E-03 10788   0.325E-01    0.248E-01
DAV:   6    -0.283097511913E+03    0.70359E-04   -0.73433E-04 11036   0.313E-01    0.117E-01
DAV:   7    -0.283097499042E+03    0.12871E-04   -0.10274E-04 10324   0.142E-01    0.194E-02
DAV:   8    -0.283097493701E+03    0.53408E-05   -0.20178E-05  5900   0.471E-02
   1 F= -.28309749E+03 E0= -.28309749E+03  d E =-.107750E-12

Zr2TaInF16, as DFT relaxed it:
Pc; a 7.906, b 5.574, c 11.635, α 90.0, β 114.3, γ 90.0
Zr 2a 0.437 0.077 0.514
Zr 2a 0.308 0.417 0.725
Ta 2a 0.808 0.577 0.729
In 2a 0.939 0.917 0.517
F 2a 0.662 0.992 0.964
F 2a 0.823 0.577 0.561
F 2a 0.425 0.088 0.692
F 2a 0.070 0.501 0.782
F 2a 0.330 0.408 0.550
F 2a 0.167 0.999 0.959
F 2a 0.584 0.505 0.780
F 2a 0.914 0.890 0.704
F 2a 0.585 0.774 0.625
F 2a 0.875 0.301 0.856
F 2a 0.080 0.211 0.628
F 2a 0.380 0.709 0.861
F 2a 0.367 0.221 0.884
F 2a 0.172 0.708 0.625
F 2a 0.860 0.760 0.880
F 2a 0.674 0.289 0.630
Zr has 8 F at 2.01–2.29 Å; Ta has 8 F at 1.92–2.12 Å; In has 8 F at 2.07–2.31 Å.

The relaxation of Zr2TaInF16 on the coarser k-mesh, printed by the script:
step   energy/eV  volume/Å³  force/(eV/Å)  pressure/GPa  cycles
   1  -479.22984    465.006        0.2607         2.255       9
   2  -479.28747     467.36        0.0423        -0.041      12
   3  -479.28796    468.188        0.0189        -0.171      14
   4  -479.28821     467.43        0.0159        -0.021      14

VASP's OSZICAR for Zr2TaInF16, on the final 4×3×2 k-mesh:
       N       E                     dE             d eps       ncg     rms          rms(c)
DAV:   1    -0.479772580372E+03   -0.47977E+03   -0.13206E+01  9072   0.138E+01    0.702E+01
DAV:   2    -0.479284349313E+03    0.48823E+00   -0.17193E+00  9792   0.112E+01    0.411E+01
DAV:   3    -0.479306526896E+03   -0.22178E-01   -0.53235E-01  9512   0.370E+00    0.512E+00
DAV:   4    -0.479290281370E+03    0.16246E-01   -0.95813E-02  9912   0.253E+00    0.776E-01
DAV:   5    -0.479288846042E+03    0.14353E-02   -0.99757E-03  9520   0.770E-01    0.340E-01
DAV:   6    -0.479288795969E+03    0.50073E-04   -0.14409E-03  9976   0.250E-01    0.145E-01
DAV:   7    -0.479288789964E+03    0.60049E-05   -0.94376E-05  5696   0.776E-02
   1 F= -.47928879E+03 E0= -.47928879E+03  d E =-.260963E-19

Zr2TaIn2F19, as DFT relaxed it:
P1; a 5.301, b 6.950, c 8.588, α 103.1, β 103.3, γ 92.7
Zr 0.577 0.378 0.185
Zr 0.000 0.046 0.031
Ta 0.391 0.627 0.779
In 0.192 0.800 0.420
In 0.786 0.216 0.608
F 0.322 0.868 0.686
F 0.679 0.647 0.687
F 0.263 0.220 0.240
F 0.748 0.115 0.195
F 0.350 0.584 0.269
F 0.500 0.344 0.720
F 0.049 0.069 0.494
F 0.856 0.326 0.038
F 0.161 0.792 0.903
F 0.538 0.973 0.457
F 0.649 0.848 0.944
F 0.078 0.437 0.767
F 0.842 0.625 0.294
F 0.325 0.184 0.974
F 0.093 0.864 0.183
F 0.201 0.541 0.542
F 0.694 0.376 0.432
F 0.488 0.548 0.994
F 0.865 0.052 0.785
Zr has 8 F at 2.01–2.21 Å; Ta has 8 F at 1.89–2.06 Å; In has 6 or 7 F at 2.06–2.28 Å.

The relaxation of Zr2TaIn2F19 on the coarser k-mesh, printed by the script:
step   energy/eV  volume/Å³  force/(eV/Å)  pressure/GPa  cycles
   1  -281.30781    297.352        0.4043         2.137       9
   2  -281.28064    291.436         0.427         3.461      12
   3  -281.34526     298.72        0.0921         -0.46      16
   4  -281.34903    298.279        0.0342         0.018      17

VASP's OSZICAR for Zr2TaIn2F19, on the final 5×4×3 k-mesh:
       N       E                     dE             d eps       ncg     rms          rms(c)
DAV:   1    -0.281843554824E+03   -0.28184E+03   -0.83247E+00 14340   0.162E+01    0.521E+01
DAV:   2    -0.281336661156E+03    0.50689E+00   -0.16455E+00 15612   0.151E+01    0.300E+01
DAV:   3    -0.281361807202E+03   -0.25146E-01   -0.40647E-01 14852   0.464E+00    0.462E+00
DAV:   4    -0.281350320645E+03    0.11487E-01   -0.77269E-02 15716   0.331E+00    0.770E-01
DAV:   5    -0.281349559637E+03    0.76101E-03   -0.66650E-03 15244   0.100E+00    0.338E-01
DAV:   6    -0.281349543292E+03    0.16345E-04   -0.11091E-03 15716   0.330E-01    0.152E-01
DAV:   7    -0.281349526197E+03    0.17095E-04   -0.58134E-05  8956   0.103E-01    0.363E-02
DAV:   8    -0.281349524306E+03    0.18907E-05   -0.41017E-05  8044   0.771E-02
   1 F= -.28134952E+03 E0= -.28134952E+03  d E =-.319112E-42

Ta3InF18, as DFT relaxed it:
P321; a 8.511, b 8.511, c 4.742, α 90.0, β 90.0, γ 120.0
Ta 3e 0.000 0.638 0.000
In 1b 0.000 0.000 0.500
F 6g 0.905 0.775 0.237
F 6g 0.446 0.892 0.752
F 6g 0.220 0.428 0.217
Ta has 6 F at 1.84–2.06 Å; In has 6 F at 2.08 Å.

The relaxation of Ta3InF18 on the coarser k-mesh, printed by the script:
step   energy/eV  volume/Å³  force/(eV/Å)  pressure/GPa  cycles
   1  -298.89054    308.967        0.4267         1.674      10
   2  -298.90957    302.829         0.449         2.109      10
   3  -298.95513    297.465        0.0332        -0.002      10

VASP's OSZICAR for Ta3InF18, on the final 5×3×3 k-mesh:
       N       E                     dE             d eps       ncg     rms          rms(c)
DAV:   1    -0.299047643403E+03   -0.29905E+03   -0.51324E+00  4600   0.161E+01    0.816E+01
DAV:   2    -0.298953871504E+03    0.93772E-01   -0.50748E-01  4984   0.665E+00    0.497E+01
DAV:   3    -0.298960771870E+03   -0.69004E-02   -0.60631E-02  4800   0.440E+00    0.220E+00
DAV:   4    -0.298958442470E+03    0.23294E-02   -0.11483E-02  4872   0.156E+00    0.426E-01
DAV:   5    -0.298958631903E+03   -0.18943E-03   -0.46968E-03  4800   0.643E-01    0.339E-01
DAV:   6    -0.298958550084E+03    0.81819E-04   -0.44692E-04  4848   0.319E-01    0.975E-02
DAV:   7    -0.298958571832E+03   -0.21749E-04   -0.19150E-04  4648   0.129E-01    0.597E-02
DAV:   8    -0.298958561317E+03    0.10515E-04   -0.14307E-05  2592   0.799E-02    0.440E-02
DAV:   9    -0.298958561044E+03    0.27302E-06   -0.13856E-05  2312   0.504E-02
   1 F= -.29895856E+03 E0= -.29895856E+03  d E =-.184940E-26

ZrTaInF12, as DFT relaxed it:
P-1; a 6.967, b 7.187, c 7.674, α 101.2, β 91.3, γ 90.2
Zr 2i 0.746 0.055 0.262
Ta 2i 0.252 0.448 0.733
In 2i 0.743 0.206 0.791
F 2i 0.585 0.318 0.287
F 2i 0.478 0.629 0.305
F 2i 0.024 0.978 0.209
F 2i 0.991 0.389 0.803
F 2i 0.688 0.070 0.004
F 2i 0.907 0.306 0.228
F 2i 0.307 0.570 0.989
F 2i 0.803 0.535 0.501
F 2i 0.299 0.236 0.886
F 2i 0.467 0.998 0.315
F 2i 0.215 0.174 0.592
F 2i 0.193 0.826 0.480
Zr has 8 F at 2.04–2.19 Å; Ta has 8 F at 1.85–2.12 Å; In has 7 F at 2.10–2.15 Å.

The relaxation of ZrTaInF12 on the coarser k-mesh, printed by the script:
step   energy/eV  volume/Å³  force/(eV/Å)  pressure/GPa  cycles
   1  -367.36289    378.739        0.4456         2.122       9
   2  -367.36812    371.207        0.4424         2.794      13
   3  -367.41023     376.16        0.0847        -0.575      13
   4  -367.40968      381.3        0.0872        -0.583      14
   5  -367.42298    377.449        0.0292         0.243      12
   6  -367.42194    375.589        0.0346         0.157      14
   7  -367.42431    376.875        0.0058        -0.032      20

VASP's OSZICAR for ZrTaInF12, on the final 4×4×3 k-mesh:
       N       E                     dE             d eps       ncg     rms          rms(c)
DAV:   1    -0.367918190601E+03   -0.36792E+03   -0.10015E+01 14888   0.145E+01    0.711E+01
DAV:   2    -0.367412612513E+03    0.50558E+00   -0.17724E+00 16040   0.126E+01    0.421E+01
DAV:   3    -0.367434675736E+03   -0.22063E-01   -0.35611E-01 15736   0.540E+00    0.513E+00
DAV:   4    -0.367425337621E+03    0.93381E-02   -0.53365E-02 16200   0.248E+00    0.537E-01
DAV:   5    -0.367425106379E+03    0.23124E-03   -0.89911E-03 15592   0.703E-01    0.264E-01
DAV:   6    -0.367425043558E+03    0.62821E-04   -0.14298E-03 15920   0.500E-01    0.249E-01
DAV:   7    -0.367425030974E+03    0.12584E-04   -0.24761E-04 14736   0.142E-01    0.828E-02
DAV:   8    -0.367425016656E+03    0.14318E-04   -0.48782E-05  9760   0.103E-01    0.595E-02
DAV:   9    -0.367425015198E+03    0.14582E-05   -0.10780E-05  7208   0.449E-02
   1 F= -.36742502E+03 E0= -.36742502E+03  d E =-.128111E-29
